# Phonons of KPbO2 in DFT: KH2Pb2AuO4

Calculated with VASP (r²SCAN+rVV10) and phonopy.

## The displacements

| Run | Atom | Displacement (Å) | Energy above the undisplaced cell (meV) | Restoring force over displacement (eV/Å²) | Electronic steps |
| --- | --- | --- | --- | --- | --- |
| 1 | O 1 | −0.0067 0.0157 0.0104 | 1.79 | 7.847 | 10 |
| 2 | O 1 | 0.0200 −0.0002 −0.0000 | 1.78 | 8.377 | 10 |
| 3 | O 1 | 0.0077 0.0157 −0.0098 | 1.84 | 7.798 | 10 |
| 4 | O 13 | −0.0067 0.0157 0.0104 | 1.13 | 6.429 | 10 |
| 5 | O 13 | 0.0200 −0.0002 −0.0000 | 0.97 | 5.148 | 10 |
| 6 | O 13 | 0.0077 0.0157 −0.0098 | 1.37 | 8.860 | 10 |
| 7 | O 25 | −0.0067 0.0157 0.0104 | 1.35 | 5.933 | 10 |
| 8 | O 25 | 0.0200 −0.0002 −0.0000 | 1.14 | 5.718 | 10 |
| 9 | O 25 | 0.0077 0.0157 −0.0098 | 1.39 | 6.110 | 10 |
| 10 | O 37 | −0.0067 0.0157 0.0104 | 2.00 | 9.126 | 10 |
| 11 | O 37 | 0.0200 −0.0002 −0.0000 | 2.31 | 8.988 | 10 |
| 12 | O 37 | 0.0077 0.0157 −0.0098 | 0.95 | 4.681 | 10 |
| 13 | K 49 | −0.0067 0.0157 0.0104 | 0.70 | 3.461 | 10 |
| 14 | K 49 | 0.0200 −0.0002 −0.0000 | 0.66 | 3.052 | 10 |
| 15 | K 49 | 0.0077 0.0157 −0.0098 | 0.75 | 3.697 | 10 |
| 16 | K 55 | −0.0067 0.0157 0.0104 | 0.81 | 3.242 | 10 |
| 17 | K 55 | 0.0200 −0.0002 −0.0000 | 0.94 | 3.518 | 10 |
| 18 | K 55 | 0.0077 0.0157 −0.0098 | 0.89 | 3.304 | 10 |
| 19 | Pb 73 | −0.0067 0.0157 0.0104 | 2.14 | 9.956 | 10 |
| 20 | Pb 73 | 0.0200 −0.0002 −0.0000 | 2.62 | 12.419 | 10 |
| 21 | Pb 73 | 0.0077 0.0157 −0.0098 | 1.97 | 8.938 | 10 |
| 22 | Pb 85 | −0.0067 0.0157 0.0104 | 3.57 | 17.249 | 10 |
| 23 | Pb 85 | 0.0200 −0.0002 −0.0000 | 3.27 | 15.320 | 10 |
| 24 | Pb 85 | 0.0077 0.0157 −0.0098 | 2.95 | 14.303 | 10 |
| 25 | O 1 | 0.0067 −0.0157 −0.0104 | 1.55 | 7.488 | 10 |
| 26 | O 1 | −0.0200 0.0002 0.0000 | 1.89 | 8.605 | 10 |
| 27 | O 1 | −0.0077 −0.0157 0.0098 | 1.68 | 8.464 | 10 |
| 28 | O 13 | 0.0067 −0.0157 −0.0104 | 1.71 | 6.400 | 10 |
| 29 | O 13 | −0.0200 0.0002 0.0000 | 1.36 | 5.138 | 10 |
| 30 | O 13 | −0.0077 −0.0157 0.0098 | 2.53 | 9.307 | 10 |
| 31 | O 25 | 0.0067 −0.0157 −0.0104 | 1.34 | 6.129 | 10 |
| 32 | O 25 | −0.0200 0.0002 0.0000 | 1.36 | 5.468 | 10 |
| 33 | O 25 | −0.0077 −0.0157 0.0098 | 1.28 | 5.903 | 10 |
| 34 | O 37 | 0.0067 −0.0157 −0.0104 | 1.97 | 9.346 | 10 |
| 35 | O 37 | −0.0200 0.0002 0.0000 | 1.49 | 8.651 | 10 |
| 36 | O 37 | −0.0077 −0.0157 0.0098 | 1.20 | 4.734 | 10 |
| 37 | K 49 | 0.0067 −0.0157 −0.0104 | 0.94 | 3.398 | 10 |
| 38 | K 49 | −0.0200 0.0002 0.0000 | 0.83 | 3.028 | 10 |
| 39 | K 49 | −0.0077 −0.0157 0.0098 | 0.98 | 3.628 | 10 |
| 40 | K 55 | 0.0067 −0.0157 −0.0104 | 0.76 | 3.263 | 10 |
| 41 | K 55 | −0.0200 0.0002 0.0000 | 0.73 | 3.493 | 10 |
| 42 | K 55 | −0.0077 −0.0157 0.0098 | 0.69 | 3.285 | 10 |
| 43 | Pb 73 | 0.0067 −0.0157 −0.0104 | 2.07 | 9.704 | 10 |
| 44 | Pb 73 | −0.0200 0.0002 0.0000 | 2.72 | 12.957 | 10 |
| 45 | Pb 73 | −0.0077 −0.0157 0.0098 | 1.99 | 9.505 | 10 |
| 46 | Pb 85 | 0.0067 −0.0157 −0.0104 | 3.66 | 17.479 | 10 |
| 47 | Pb 85 | −0.0200 0.0002 0.0000 | 3.12 | 15.299 | 10 |
| 48 | Pb 85 | −0.0077 −0.0157 0.0098 | 3.12 | 14.697 | 10 |

## The run that the report quotes

```
DAV:   4    -0.194167550323E+04   -0.38773E-02   -0.50753E-02  1808   0.997E-01    0.689E-01
DAV:   5    -0.194167587512E+04   -0.37189E-03   -0.82672E-03  1800   0.501E-01    0.428E-01
DAV:   6    -0.194167577367E+04    0.10145E-03   -0.24798E-03  1720   0.187E-01    0.312E-01
DAV:   7    -0.194167560604E+04    0.16763E-03   -0.74483E-04  1808   0.123E-01    0.833E-02
DAV:   8    -0.194167562230E+04   -0.16258E-04   -0.34956E-04  1640   0.694E-02    0.228E-02
DAV:   9    -0.194167562381E+04   -0.15152E-05   -0.32643E-05  1336   0.191E-02    0.765E-03
DAV:  10    -0.194167562122E+04    0.25950E-05   -0.43915E-06   768   0.127E-02
   1 F= -.19416756E+04 E0= -.19416756E+04  d E =-.117400E-58
```

```
  FREE ENERGIE OF THE ION-ELECTRON SYSTEM (eV)
  ---------------------------------------------------
  free  energy   TOTEN  =     -1941.67562122 eV

  energy  without entropy=    -1941.67562122  energy(sigma->0) =    -1941.67562122
 POSITION                                       TOTAL-FORCE (eV/Angst)
 -----------------------------------------------------------------------------------
      8.36167     12.17024     -3.87953         0.081589     -0.026954     -0.018092
     14.71353     12.11705     -3.88736        -0.004898     -0.009120      0.002907
      1.47862      8.53428      2.57806         0.005095     -0.008365      0.003360
      7.83048      8.48109      2.57022         0.001071     -0.007404      0.001808
     -0.33545     15.26582      2.56879         0.002185     -0.007349      0.002258
      6.01641     15.21263      2.56095         0.002730     -0.005060      0.002057
      5.78288     11.55395     -2.62153         0.052698      0.024115     -0.017831
     12.13474     11.50075     -2.62937        -0.007722      0.007956     -0.002485
     -1.10017      7.91799      3.83605        -0.002198      0.014511     -0.001283
      5.25169      7.86480      3.82822        -0.004866      0.003361     -0.002641
     13.94881      4.76922     -2.62010        -0.001038      0.007036     -0.004493
      7.59695      4.82241     -2.61226        -0.002906      0.007775     -0.002405
      6.66024      9.80212     -5.22363         0.019538      0.030506     -0.004425
     13.01210      9.74892     -5.23147         0.007480      0.026272     -0.006696
     -0.22281      6.16616      1.23395         0.014866      0.036264     -0.010573
      6.12905      6.11297      1.22611         0.004911      0.020981     -0.007129
     10.66684     12.79131      1.20901         0.008769      0.026942     -0.008644
      4.31498     12.84451      1.21684         0.010300      0.026376     -0.003923
      7.48431     13.92207     -1.27742         0.026169     -0.025660      0.046643
     13.83617     13.86888     -1.28526        -0.013720     -0.027447      0.005407
      0.60126     10.28611      5.18016        -0.009024     -0.025638      0.008580
      6.95312     10.23292      5.17232        -0.011611     -0.028630      0.004311
      2.94652      7.24372     -1.26032        -0.010555     -0.028431      0.005803
      9.29838      7.19053     -1.26816        -0.009863     -0.024223      0.004843
      4.78536     14.82775     -2.81592         0.026831      0.013191     -0.006720
     11.13722     14.77456     -2.82375         0.000163     -0.004949      0.005251
     -2.09768     11.19179      3.64167         0.007204     -0.001206      0.004494
      4.25417     11.13860      3.63383         0.005357     -0.003395      0.005679
     12.95129      8.04302     -2.81449         0.005132     -0.002044      0.004443
      6.59943      8.09621     -2.80665         0.008203     -0.005459      0.005205
      9.35919      8.89644     -3.68514        -0.009396      0.012078     -0.007246
     15.71105      8.84324     -3.69298        -0.007459     -0.000301     -0.005572
      2.47614      5.26048      2.77244         0.023274     -0.001008     -0.008638
      8.82800      5.20729      2.76460        -0.013151      0.003050     -0.004905
      0.66207     11.99202      2.76317        -0.006697      0.002489     -0.004711
      7.01393     11.93883      2.75534        -0.007570      0.001398     -0.009719
      8.40308     10.31909     -1.34279        -0.015776      0.011175     -0.027240
      2.05122     10.37228     -1.33495        -0.020952      0.002805     -0.021543
      6.58901     17.05062     -1.35206        -0.006760      0.002766     -0.019595
     12.94086     16.99743     -1.35990        -0.025996      0.006087     -0.022466
      3.86529      3.64074     -1.32569        -0.018182      0.003785     -0.019120
     10.21715      3.58755     -1.33352        -0.021994      0.003875     -0.025350
      0.67250      3.03761      1.30858         0.065544     -0.001397      0.077916
      7.02436      2.98441      1.30075         0.012218     -0.002742      0.020305
     11.56215      9.66276      1.28364         0.018365     -0.002774      0.020078
      5.21029      9.71595      1.29148         0.019542     -0.005183      0.021578
      9.74808     16.39430      1.27438         0.017237     -0.004662      0.018541
      3.39622     16.44749      1.28221         0.019774     -0.003055      0.022661
      7.07957      8.35273     -0.05547         0.003653      0.007805      0.003375
      0.72772      8.40593     -0.04764         0.004090      0.006844      0.004001
      5.26550     15.08427     -0.06474         0.001825      0.005271     -0.002872
     11.61736     15.03108     -0.07258         0.005953      0.008198      0.003973
      2.54179      1.67439     -0.03837        -0.000260      0.007378     -0.002379
      8.89364      1.62119     -0.04621         0.006140      0.008322      0.003944
      3.48337     12.65760     -1.62110         0.007790      0.000946     -0.009092
      9.83523     12.60441     -1.62893         0.010474     -0.008740      0.009543
      9.30404      8.91526      4.82081        -0.005510     -0.004622     -0.000556
      2.95218      8.96846      4.82865        -0.005505     -0.003291     -0.000419
     11.64930      5.87287     -1.61967        -0.005160     -0.005495      0.001613
      5.29744      5.92606     -1.61183        -0.005455     -0.003789     -0.001178
      1.99600      5.00396      0.02127        -0.009420     -0.007245     -0.004802
      8.34786      4.95077      0.01343        -0.002131     -0.008041     -0.003484
     12.88565     11.62911     -0.00367        -0.002896     -0.007861     -0.003692
      6.53379     11.68230      0.00416        -0.009016     -0.008595     -0.003329
     11.07158     18.36065     -0.01294        -0.003298     -0.006708     -0.003375
      4.71972     18.41384     -0.00510        -0.004603     -0.009304     -0.005552
     10.66118     11.06658     -4.87996         0.010415      0.002673     -0.001578
      4.30932     11.11978     -4.87212         0.010756      0.013955      0.006098
      3.77813      7.43063      1.57762         0.005639      0.006186     -0.000898
     10.12999      7.37743      1.56979         0.007412      0.002183      0.001165
      1.96406     14.16217      1.56836         0.006103      0.004196     -0.000382
      8.31592     14.10897      1.56052         0.005468      0.004072      0.003412
     10.28145      9.16899     -1.66258         0.006674     -0.004271      0.003846
      3.92959      9.22219     -1.65474         0.005060      0.002522      0.000809
      8.46738     15.90053     -1.67185         0.016299      0.034707      0.019335
      2.11552     15.95373     -1.66401         0.013028     -0.003623     -0.000388
      1.58433     12.26458      4.78574         0.003493     -0.001077     -0.000199
      7.93619     12.21138      4.77790         0.005459      0.000891      0.005799
     11.49784      4.08131      1.61270         0.044888     -0.016527      0.035494
      5.14598      4.13451      1.62053         0.015215      0.008827     -0.005979
      9.68377     10.81285      1.60343        -0.002247     -0.000046      0.000696
      3.33191     10.86604      1.61127        -0.002811      0.001723     -0.001946
     12.02903      7.77046     -4.83705        -0.001652      0.001193      0.000033
      5.67717      7.82365     -4.82921        -0.003122      0.000039     -0.000090
      6.70653     13.48284     -3.24277        -0.309559      0.010777     -0.106889
     13.03839     13.42981     -3.25058         0.006816      0.003728     -0.001904
     -0.19652      9.84705      3.21484        -0.006218     -0.000729     -0.003363
      6.15534      9.79386      3.20700        -0.001894      0.007210     -0.002978
     14.85246      6.69827     -3.24131        -0.002062      0.004683     -0.001203
      8.50060      6.75147     -3.23347        -0.006163     -0.001068     -0.003833
      7.45802     10.24118     -3.25832        -0.041973     -0.041074      0.021022
     13.80988     10.18799     -3.26615         0.008212     -0.001488      0.004426
      0.57498      6.60523      3.19927        -0.030203     -0.033233      0.004732
      6.92683      6.55203      3.19143         0.009714     -0.001588      0.007994
     -1.23909     13.33677      3.19000         0.002083     -0.003280      0.004833
      5.11276     13.28357      3.18216         0.004586     -0.004975      0.005537
 -----------------------------------------------------------------------------------
    total drift:                               -0.000573     -0.000210     -0.000263
```

## Frequencies at the wave vectors that the supercell holds, in THz

(0.500, 0.167, −0.333): 1.15 1.57 1.60 1.76 1.88 2.17 2.38 2.51 3.02 3.06 3.13 3.50 3.59 3.70 3.90 4.17 4.33 4.37 4.70 4.73 4.89 5.17 5.46 5.60 6.53 6.67 7.20 7.53 7.66 7.95 8.21 9.02 9.31 9.66 10.09 10.35 11.17 11.60 11.71 12.05 12.21 12.54 12.79 13.29 13.79 13.87 14.54 15.05

(0.000, 0.333, 0.333): 1.24 1.55 1.64 1.88 1.89 2.12 2.40 2.51 2.98 3.28 3.47 3.56 3.60 3.84 3.97 4.22 4.46 4.53 4.73 4.77 4.94 4.97 5.13 5.36 6.79 6.81 7.35 7.77 7.90 7.99 8.18 8.58 9.01 9.42 10.36 10.68 11.20 11.66 11.86 12.33 12.50 12.71 13.11 13.24 13.67 13.97 14.21 14.63

(0.500, 0.500, 0.000): 1.26 1.58 1.62 1.74 1.99 2.26 2.33 2.37 2.90 3.05 3.34 3.72 3.78 3.88 3.95 4.15 4.33 4.36 4.67 4.76 4.90 5.14 5.35 5.40 6.60 6.74 7.47 7.58 7.93 8.09 8.19 8.67 8.82 9.47 9.92 9.93 11.57 11.71 12.01 12.18 12.47 12.78 12.82 13.37 13.48 13.67 14.42 14.65

Further known sources of error: the phonons' missing dipole–dipole term.
